# A comparison of methods: SbWS4F (part 2 of 2)

The nominal charges in SbWS4F are Sb +3, W +6, S -2 and F -1.

VASP's OUTCAR for polymorph S35, relaxed in r2SCAN+D3(BJ)
  FREE ENERGIE OF THE ION-ELECTRON SYSTEM (eV)
  ---------------------------------------------------
  free  energy   TOTEN  =      -728.85051807 eV
  energy  without entropy=     -728.85051807  energy(sigma->0) =     -728.85051807
 Edisp (eV)   -5.73975
  in kB      -1.67794    -1.83073    -1.87460    -0.00725     0.05310    -0.01935
  external pressure =       -1.79 kB  Pullay stress =        0.00 kB
 VOLUME and BASIS-vectors are now :
 -----------------------------------------------------------------------------
  energy-cutoff  :      600.00
  volume of cell :      942.92
      direct lattice vectors                 reciprocal lattice vectors
     5.470185620  0.000167578  0.004204371     0.182821349 -0.001971711 -0.015788676
     0.102417014  9.466715807  0.003698282    -0.000000670  0.105634566 -0.003338878
     1.578844873  0.575588152 18.209991190    -0.000042210 -0.000020998  0.054919232
  length of vectors
     5.470187238  9.467270519 18.287368099     0.183512439  0.105687320  0.054919252

VASP's OUTCAR for polymorph S35, relaxed in r2SCAN+D4
  FREE ENERGIE OF THE ION-ELECTRON SYSTEM (eV)
  ---------------------------------------------------
  free  energy   TOTEN  =      -727.91847522 eV
  energy  without entropy=     -727.91847522  energy(sigma->0) =     -727.91847522
  Edisp (eV):   -4.73059
  in kB      -1.42592    -1.50835    -1.74718    -0.06686     0.03447    -0.02901
  external pressure =       -1.56 kB  Pullay stress =        0.00 kB
 VOLUME and BASIS-vectors are now :
 -----------------------------------------------------------------------------
  energy-cutoff  :      600.00
  volume of cell :      957.74
      direct lattice vectors                 reciprocal lattice vectors
     5.476258011  0.003059764  0.003863471     0.182618574 -0.002048993 -0.015571604
     0.107535504  9.481024687  0.013577606    -0.000056533  0.105479348 -0.003404295
     1.579749615  0.596257184 18.448317547    -0.000038203 -0.000077202  0.054211252
  length of vectors
     5.476260229  9.481644233 18.525429868     0.183292708  0.105534285  0.054211320

VASP's OUTCAR for polymorph S35, relaxed in r2SCAN+rVV10
  FREE ENERGIE OF THE ION-ELECTRON SYSTEM (eV)
  ---------------------------------------------------
  free  energy   TOTEN  =      -712.75726854 eV
  energy  without entropy=     -712.75726854  energy(sigma->0) =     -712.75726854
  in kB      -0.76124    -1.02492    -2.71542    -0.07480    -0.04724    -0.03776
  external pressure =       -1.50 kB  Pullay stress =        0.00 kB
 VOLUME and BASIS-vectors are now :
 -----------------------------------------------------------------------------
  energy-cutoff  :      600.00
  volume of cell :      940.03
      direct lattice vectors                 reciprocal lattice vectors
     5.467426205 -0.003512530  0.001092630     0.182903183 -0.002115921 -0.015641467
     0.108158360  9.461664783 -0.015192177     0.000068590  0.105683282 -0.003475230
     1.560816348  0.596501601 18.170681841    -0.000010941  0.000088487  0.055031743
  length of vectors
     5.467427442  9.462295149 18.247346120     0.183582971  0.105740427  0.055031815

VASP's OUTCAR for polymorph S5, relaxed in r2SCAN+D3(BJ)
  FREE ENERGIE OF THE ION-ELECTRON SYSTEM (eV)
  ---------------------------------------------------
  free  energy   TOTEN  =      -728.99646938 eV
  energy  without entropy=     -728.99646938  energy(sigma->0) =     -728.99646938
 Edisp (eV)   -5.80111
  in kB      -1.34809    -1.30650    -1.29749     0.01798    -0.04944     0.02271
  external pressure =       -1.32 kB  Pullay stress =        0.00 kB
 VOLUME and BASIS-vectors are now :
 -----------------------------------------------------------------------------
  energy-cutoff  :      600.00
  volume of cell :      928.15
      direct lattice vectors                 reciprocal lattice vectors
     5.478130327  0.000083849 -0.003078295     0.182558518  0.000815718  0.025800073
    -0.042657842  9.436260335  0.003497236     0.000005287  0.105969652  0.012296059
    -2.528266000 -2.083330499 17.955604601     0.000031297 -0.000020500  0.055694945
  length of vectors
     5.478131193  9.436357403 18.252017190     0.184374406  0.106680646  0.055694958

VASP's OUTCAR for polymorph S5, relaxed in r2SCAN+D4
  FREE ENERGIE OF THE ION-ELECTRON SYSTEM (eV)
  ---------------------------------------------------
  free  energy   TOTEN  =      -728.04864820 eV
  energy  without entropy=     -728.04864820  energy(sigma->0) =     -728.04864820
  Edisp (eV):   -4.78543
  in kB      -1.51959    -1.52408    -1.49595     0.07625    -0.05550     0.05265
  external pressure =       -1.51 kB  Pullay stress =        0.00 kB
 VOLUME and BASIS-vectors are now :
 -----------------------------------------------------------------------------
  energy-cutoff  :      600.00
  volume of cell :      940.08
      direct lattice vectors                 reciprocal lattice vectors
     5.487310655 -0.000280439 -0.000796181     0.182242418  0.000888780  0.025765553
    -0.046276052  9.447034845  0.001440860     0.000007176  0.105851498  0.012176532
    -2.553715310 -2.085929634 18.134646346     0.000008001 -0.000008371  0.055143230
  length of vectors
     5.487310720  9.447148296 18.431982053     0.184056928  0.106549554  0.055143231

VASP's OUTCAR for polymorph S5, relaxed in r2SCAN+rVV10
  FREE ENERGIE OF THE ION-ELECTRON SYSTEM (eV)
  ---------------------------------------------------
  free  energy   TOTEN  =      -712.93559610 eV
  energy  without entropy=     -712.93559610  energy(sigma->0) =     -712.93559610
  in kB      -1.55650    -1.51112    -1.68839     0.11022    -0.07132     0.05459
  external pressure =       -1.59 kB  Pullay stress =        0.00 kB
 VOLUME and BASIS-vectors are now :
 -----------------------------------------------------------------------------
  energy-cutoff  :      600.00
  volume of cell :      926.97
      direct lattice vectors                 reciprocal lattice vectors
     5.482139711  0.000580823 -0.003185297     0.182425353  0.000830706  0.025665378
    -0.042846654  9.439361054 -0.000974811    -0.000004065  0.105940628  0.012322043
    -2.510960327 -2.083798600 17.914945457     0.000032435  0.000005912  0.055824550
  length of vectors
     5.482140667  9.439458348 18.209678995     0.184223807  0.106654814  0.055824559

VASP's OUTCAR for polymorph S52, relaxed in r2SCAN+D3(BJ)
  FREE ENERGIE OF THE ION-ELECTRON SYSTEM (eV)
  ---------------------------------------------------
  free  energy   TOTEN  =      -728.80056761 eV
  energy  without entropy=     -728.80056761  energy(sigma->0) =     -728.80056761
 Edisp (eV)   -5.67806
  in kB      -1.44122    -1.53490    -1.89960     0.02339     0.03730    -0.02809
  external pressure =       -1.63 kB  Pullay stress =        0.00 kB
 VOLUME and BASIS-vectors are now :
 -----------------------------------------------------------------------------
  energy-cutoff  :      600.00
  volume of cell :      955.09
      direct lattice vectors                 reciprocal lattice vectors
     5.468409366  0.001111837 -0.014661035     0.182922013  0.000868402  0.020013361
    -0.046805373  9.479285079  0.016484350    -0.000017449  0.105490507  0.001491723
    -2.015162475 -0.260947348 18.429897413     0.000145531 -0.000093664  0.054274248
  length of vectors
     5.468429133  9.479414966 18.541577386     0.184015629  0.105501055  0.054274524

VASP's OUTCAR for polymorph S52, relaxed in r2SCAN+D4
  FREE ENERGIE OF THE ION-ELECTRON SYSTEM (eV)
  ---------------------------------------------------
  free  energy   TOTEN  =      -727.88019203 eV
  energy  without entropy=     -727.88019203  energy(sigma->0) =     -727.88019203
  Edisp (eV):   -4.69022
  in kB      -1.07697    -1.13251    -1.52933     0.03224     0.05888    -0.01858
  external pressure =       -1.25 kB  Pullay stress =        0.00 kB
 VOLUME and BASIS-vectors are now :
 -----------------------------------------------------------------------------
  energy-cutoff  :      600.00
  volume of cell :      967.93
      direct lattice vectors                 reciprocal lattice vectors
     5.473894717  0.001755876 -0.021120593     0.182762188  0.000829797  0.020001048
    -0.045738155  9.489945594  0.024222651    -0.000028432  0.105370994  0.001391185
    -2.038820154 -0.246652026 18.640218364     0.000207119 -0.000135988  0.053668295
  length of vectors
     5.473935745  9.490086728 18.753009505     0.183855236  0.105380181  0.053668867

VASP's OUTCAR for polymorph S52, relaxed in r2SCAN+rVV10
  FREE ENERGIE OF THE ION-ELECTRON SYSTEM (eV)
  ---------------------------------------------------
  free  energy   TOTEN  =      -712.70215700 eV
  energy  without entropy=     -712.70215700  energy(sigma->0) =     -712.70215700
  in kB      -1.71729    -1.96632    -2.16957     0.00882     0.08939    -0.01324
  external pressure =       -1.95 kB  Pullay stress =        0.00 kB
 VOLUME and BASIS-vectors are now :
 -----------------------------------------------------------------------------
  energy-cutoff  :      600.00
  volume of cell :      952.68
      direct lattice vectors                 reciprocal lattice vectors
     5.473324388 -0.004546769  0.074986596     0.182401972  0.000735920  0.022113075
    -0.041240481  9.486016428  0.024483161     0.000060725  0.105413536  0.001959306
    -2.219342570 -0.339191180 18.317763452    -0.000746772 -0.000143906  0.054498675
  length of vectors
     5.473839925  9.486137669 18.454836493     0.183738970  0.105431761  0.054503982

VASP's OUTCAR for SbF3, relaxed in r2SCAN+D3(BJ)
  FREE ENERGIE OF THE ION-ELECTRON SYSTEM (eV)
  ---------------------------------------------------
  free  energy   TOTEN  =       -90.38256677 eV
  energy  without entropy=      -90.38256677  energy(sigma->0) =      -90.38256677
 Edisp (eV)   -0.49470
  in kB      -3.61089    -3.64562    -3.33766     0.00000    -0.00000     0.00000
  external pressure =       -3.53 kB  Pullay stress =        0.00 kB
 VOLUME and BASIS-vectors are now :
 -----------------------------------------------------------------------------
  energy-cutoff  :      600.00
  volume of cell :      126.51
      direct lattice vectors                 reciprocal lattice vectors
     0.000000000  3.669206311  2.392025177     0.000000000  0.136269252  0.209027900
     0.000000000 -3.669206311  2.392025177     0.000000000 -0.136269252  0.209027900
     7.206923380  0.000000000  0.000000000     0.138755464  0.000000000  0.000000000
  length of vectors
     4.380052443  4.380052443  7.206923380     0.249523490  0.249523490  0.138755464

VASP's OUTCAR for SbF3, relaxed in r2SCAN+D4
  FREE ENERGIE OF THE ION-ELECTRON SYSTEM (eV)
  ---------------------------------------------------
  free  energy   TOTEN  =       -90.35198392 eV
  energy  without entropy=      -90.35198392  energy(sigma->0) =      -90.35198392
  Edisp (eV):   -0.46240
  in kB      -3.46562    -3.43816    -3.11182     0.00000     0.00000     0.00000
  external pressure =       -3.34 kB  Pullay stress =        0.00 kB
 VOLUME and BASIS-vectors are now :
 -----------------------------------------------------------------------------
  energy-cutoff  :      600.00
  volume of cell :      126.96
      direct lattice vectors                 reciprocal lattice vectors
     0.000000000  3.673390669  2.396642467     0.000000000  0.136114028  0.208625194
     0.000000000 -3.673390669  2.396642467     0.000000000 -0.136114028  0.208625194
     7.210267365  0.000000000  0.000000000     0.138691112  0.000000000  0.000000000
  length of vectors
     4.386079585  4.386079585  7.210267365     0.249101385  0.249101385  0.138691112

VASP's OUTCAR for SbF3, relaxed in r2SCAN+rVV10
  FREE ENERGIE OF THE ION-ELECTRON SYSTEM (eV)
  ---------------------------------------------------
  free  energy   TOTEN  =       -87.50151874 eV
  energy  without entropy=      -87.50151874  energy(sigma->0) =      -87.50151874
  in kB      -4.15382    -3.77423    -4.30479     0.00000     0.00000     0.00000
  external pressure =       -4.08 kB  Pullay stress =        0.00 kB
 VOLUME and BASIS-vectors are now :
 -----------------------------------------------------------------------------
  energy-cutoff  :      600.00
  volume of cell :      124.23
      direct lattice vectors                 reciprocal lattice vectors
     0.000000000  3.649523713  2.366426943    -0.000000000  0.137004179  0.211289007
     0.000000000 -3.649523713  2.366426943     0.000000000 -0.137004179  0.211289007
     7.192037979  0.000000000  0.000000000     0.139042647  0.000000000 -0.000000000
  length of vectors
     4.349597661  4.349597661  7.192037979     0.251819756  0.251819756  0.139042647

VASP's OUTCAR for WS2, relaxed in r2SCAN+D3(BJ)
  FREE ENERGIE OF THE ION-ELECTRON SYSTEM (eV)
  ---------------------------------------------------
  free  energy   TOTEN  =      -145.56943789 eV
  energy  without entropy=     -145.56943789  energy(sigma->0) =     -145.56943789
 Edisp (eV)   -1.20199
  in kB      -2.35197    -2.35197    -2.99088    -0.00000    -0.00000     0.00000
  external pressure =       -2.56 kB  Pullay stress =        0.00 kB
 VOLUME and BASIS-vectors are now :
 -----------------------------------------------------------------------------
  energy-cutoff  :      600.00
  volume of cell :      107.75
      direct lattice vectors                 reciprocal lattice vectors
     3.166214223 -0.000000000  0.000000000     0.315834599  0.182347191 -0.000000000
    -1.583107111  2.742021951  0.000000000     0.000000000  0.364694382 -0.000000000
     0.000000000  0.000000000 12.410852148    -0.000000000 -0.000000000  0.080574645
  length of vectors
     3.166214223  3.166214223 12.410852148     0.364694382  0.364694382  0.080574645

VASP's OUTCAR for WS2, relaxed in r2SCAN+D4
  FREE ENERGIE OF THE ION-ELECTRON SYSTEM (eV)
  ---------------------------------------------------
  free  energy   TOTEN  =      -145.31118179 eV
  energy  without entropy=     -145.31118179  energy(sigma->0) =     -145.31118179
  Edisp (eV):   -0.92854
  in kB      -2.30697    -2.30697    -2.89580    -0.00000     0.00000     0.00000
  external pressure =       -2.50 kB  Pullay stress =        0.00 kB
 VOLUME and BASIS-vectors are now :
 -----------------------------------------------------------------------------
  energy-cutoff  :      600.00
  volume of cell :      109.26
      direct lattice vectors                 reciprocal lattice vectors
     3.170647893 -0.000000000  0.000000000     0.315392952  0.182092206 -0.000000000
    -1.585323946  2.745861622  0.000000000     0.000000000  0.364184412 -0.000000000
     0.000000000  0.000000000 12.549658345    -0.000000000 -0.000000000  0.079683444
  length of vectors
     3.170647893  3.170647893 12.549658345     0.364184412  0.364184412  0.079683444

VASP's OUTCAR for WS2, relaxed in r2SCAN+rVV10
  FREE ENERGIE OF THE ION-ELECTRON SYSTEM (eV)
  ---------------------------------------------------
  free  energy   TOTEN  =      -143.10179305 eV
  energy  without entropy=     -143.10179305  energy(sigma->0) =     -143.10179305
  in kB      -2.68947    -2.68947    -1.60305     0.00000     0.00000     0.00000
  external pressure =       -2.33 kB  Pullay stress =        0.00 kB
 VOLUME and BASIS-vectors are now :
 -----------------------------------------------------------------------------
  energy-cutoff  :      600.00
  volume of cell :      108.58
      direct lattice vectors                 reciprocal lattice vectors
     3.170758435 -0.000000000  0.000000000     0.315381957  0.182085858 -0.000000000
    -1.585379218  2.745957354  0.000000000     0.000000000  0.364171715 -0.000000000
     0.000000000  0.000000000 12.471242607    -0.000000000 -0.000000000  0.080184472
  length of vectors
     3.170758435  3.170758435 12.471242607     0.364171715  0.364171715  0.080184472

VASP's OUTCAR for Sb2S3, relaxed in r2SCAN+D3(BJ)
  FREE ENERGIE OF THE ION-ELECTRON SYSTEM (eV)
  ---------------------------------------------------
  free  energy   TOTEN  =      -311.26210331 eV
  energy  without entropy=     -311.26210331  energy(sigma->0) =     -311.26210331
 Edisp (eV)   -3.40498
  in kB      -0.76941    -0.60121    -0.05602     0.00000     0.00000     0.00000
  external pressure =       -0.48 kB  Pullay stress =        0.00 kB
 VOLUME and BASIS-vectors are now :
 -----------------------------------------------------------------------------
  energy-cutoff  :      600.00
  volume of cell :      491.98
      direct lattice vectors                 reciprocal lattice vectors
     0.000000000  3.840418682  0.000000000     0.000000000  0.260388276  0.000000000
     0.000000000  0.000000000 11.179976710     0.000000000  0.000000000  0.089445625
    11.458510271  0.000000000  0.000000000     0.087271380  0.000000000  0.000000000
  length of vectors
     3.840418682 11.179976710 11.458510271     0.260388276  0.089445625  0.087271380

VASP's OUTCAR for Sb2S3, relaxed in r2SCAN+D4
  FREE ENERGIE OF THE ION-ELECTRON SYSTEM (eV)
  ---------------------------------------------------
  free  energy   TOTEN  =      -310.68622759 eV
  energy  without entropy=     -310.68622759  energy(sigma->0) =     -310.68622759
  Edisp (eV):   -2.79163
  in kB      -0.94257    -0.84059    -0.38354     0.00000     0.00000     0.00000
  external pressure =       -0.72 kB  Pullay stress =        0.00 kB
 VOLUME and BASIS-vectors are now :
 -----------------------------------------------------------------------------
  energy-cutoff  :      600.00
  volume of cell :      497.88
      direct lattice vectors                 reciprocal lattice vectors
     0.000000000  3.843579405  0.000000000     0.000000000  0.260174149  0.000000000
     0.000000000  0.000000000 11.226057700     0.000000000  0.000000000  0.089078466
    11.538786656  0.000000000  0.000000000     0.086664225  0.000000000  0.000000000
  length of vectors
     3.843579405 11.226057700 11.538786656     0.260174149  0.089078466  0.086664225

VASP's OUTCAR for Sb2S3, relaxed in r2SCAN+rVV10
  FREE ENERGIE OF THE ION-ELECTRON SYSTEM (eV)
  ---------------------------------------------------
  free  energy   TOTEN  =      -302.96036992 eV
  energy  without entropy=     -302.96036992  energy(sigma->0) =     -302.96036992
  in kB      -1.43541    -1.24129    -1.38745     0.00000     0.00000     0.00000
  external pressure =       -1.35 kB  Pullay stress =        0.00 kB
 VOLUME and BASIS-vectors are now :
 -----------------------------------------------------------------------------
  energy-cutoff  :      600.00
  volume of cell :      494.51
      direct lattice vectors                 reciprocal lattice vectors
     0.000000000  3.844491435  0.000000000     0.000000000  0.260112428  0.000000000
     0.000000000  0.000000000 11.208395643     0.000000000  0.000000000  0.089218835
    11.475991818  0.000000000  0.000000000     0.087138438  0.000000000  0.000000000
  length of vectors
     3.844491435 11.208395643 11.475991818     0.260112428  0.089218835  0.087138438

VASP's OUTCAR for S (Fddd), relaxed in r2SCAN+D3(BJ)
  FREE ENERGIE OF THE ION-ELECTRON SYSTEM (eV)
  ---------------------------------------------------
  free  energy   TOTEN  =      -259.44416402 eV
  energy  without entropy=     -259.44416402  energy(sigma->0) =     -259.44416402
 Edisp (eV)   -3.59799
  in kB      -0.50095    -0.27047    -0.81056     0.00000     0.00000     0.00000
  external pressure =       -0.53 kB  Pullay stress =        0.00 kB
 VOLUME and BASIS-vectors are now :
 -----------------------------------------------------------------------------
  energy-cutoff  :      600.00
  volume of cell :      813.28
      direct lattice vectors                 reciprocal lattice vectors
     5.207331798  6.343010358 -0.000000000     0.096018464  0.078826925 -0.040613649
    -5.207331798  6.343010358  0.000000000    -0.096018464  0.078826925  0.040613649
     5.207331798 -0.000000000 12.311132279     0.000000000  0.000000000  0.081227297
  length of vectors
     8.206709746  8.206709746 13.367134414     0.130700795  0.130700795  0.081227297

VASP's OUTCAR for S (Fddd), relaxed in r2SCAN+D4
  FREE ENERGIE OF THE ION-ELECTRON SYSTEM (eV)
  ---------------------------------------------------
  free  energy   TOTEN  =      -259.07159077 eV
  energy  without entropy=     -259.07159077  energy(sigma->0) =     -259.07159077
  Edisp (eV):   -3.18791
  in kB      -0.39013    -0.25533    -0.76401     0.00000     0.00000     0.00000
  external pressure =       -0.47 kB  Pullay stress =        0.00 kB
 VOLUME and BASIS-vectors are now :
 -----------------------------------------------------------------------------
  energy-cutoff  :      600.00
  volume of cell :      822.83
      direct lattice vectors                 reciprocal lattice vectors
     5.232764436  6.370669049 -0.000000000     0.095551788  0.078484692 -0.040514261
    -5.232764436  6.370669049  0.000000000    -0.095551788  0.078484692  0.040514261
     5.232764436 -0.000000000 12.341333249     0.000000000  0.000000000  0.081028523
  length of vectors
     8.244225117  8.244225117 13.404862178     0.130120700  0.130120700  0.081028523

VASP's OUTCAR for S (Fddd), relaxed in r2SCAN+rVV10
  FREE ENERGIE OF THE ION-ELECTRON SYSTEM (eV)
  ---------------------------------------------------
  free  energy   TOTEN  =      -250.41131323 eV
  energy  without entropy=     -250.41131323  energy(sigma->0) =     -250.41131323
  in kB       0.04398     0.16724     0.43130     0.00000    -0.00000    -0.00000
  external pressure =        0.21 kB  Pullay stress =        0.00 kB
 VOLUME and BASIS-vectors are now :
 -----------------------------------------------------------------------------
  energy-cutoff  :      600.00
  volume of cell :      801.65
      direct lattice vectors                 reciprocal lattice vectors
     5.171895896  6.359849769 -0.000000000     0.096676347  0.078618209 -0.041030933
    -5.171895896  6.359849769 -0.000000000    -0.096676347  0.078618209  0.041030933
     5.171895896 -0.000000000 12.185928016    -0.000000000  0.000000000  0.082061867
  length of vectors
     8.197328604  8.197328604 13.238026620     0.131189467  0.131189467  0.082061867

VASP's OUTCAR for S (P2/c), relaxed in r2SCAN+D3(BJ)
  FREE ENERGIE OF THE ION-ELECTRON SYSTEM (eV)
  ---------------------------------------------------
  free  energy   TOTEN  =      -259.33507651 eV
  energy  without entropy=     -259.33507651  energy(sigma->0) =     -259.33507651
 Edisp (eV)   -3.56149
  in kB      -0.13657    -0.00808    -0.25942     0.00000     0.00000     0.14034
  external pressure =       -0.13 kB  Pullay stress =        0.00 kB
 VOLUME and BASIS-vectors are now :
 -----------------------------------------------------------------------------
  energy-cutoff  :      600.00
  volume of cell :      821.12
      direct lattice vectors                 reciprocal lattice vectors
    -8.151888158 -0.000000000  0.009558811    -0.122609612  0.000000000  0.052323848
    -3.280284100 -0.000000000 -7.686635791    -0.000152473 -0.000000000 -0.130030858
     0.000000000-13.097618057  0.000000000     0.000000000 -0.076349760  0.000000000
  length of vectors
     8.151893763  8.357310187 13.097618057     0.133307547  0.130030947  0.076349760

VASP's OUTCAR for S (P2/c), relaxed in r2SCAN+D4
  FREE ENERGIE OF THE ION-ELECTRON SYSTEM (eV)
  ---------------------------------------------------
  free  energy   TOTEN  =      -258.97143372 eV
  energy  without entropy=     -258.97143372  energy(sigma->0) =     -258.97143372
  Edisp (eV):   -3.15434
  in kB      -0.07942    -0.04496    -0.15465     0.00000     0.00000     0.11684
  external pressure =       -0.09 kB  Pullay stress =        0.00 kB
 VOLUME and BASIS-vectors are now :
 -----------------------------------------------------------------------------
  energy-cutoff  :      600.00
  volume of cell :      831.45
      direct lattice vectors                 reciprocal lattice vectors
    -8.184365553  0.000000000  0.013731079    -0.122096974  0.000000000  0.051979266
    -3.289460655  0.000000000 -7.726796149    -0.000216975  0.000000000 -0.129327376
     0.000000000-13.138413630  0.000000000     0.000000000 -0.076112690  0.000000000
  length of vectors
     8.184377072  8.397852710 13.138413630     0.132700848  0.129327558  0.076112690

VASP's OUTCAR for S (P2/c), relaxed in r2SCAN+rVV10
  FREE ENERGIE OF THE ION-ELECTRON SYSTEM (eV)
  ---------------------------------------------------
  free  energy   TOTEN  =      -250.28959119 eV
  energy  without entropy=     -250.28959119  energy(sigma->0) =     -250.28959119
  in kB      -0.26886    -0.31777     0.12693     0.00000     0.00000    -0.25128
  external pressure =       -0.15 kB  Pullay stress =        0.00 kB
 VOLUME and BASIS-vectors are now :
 -----------------------------------------------------------------------------
  energy-cutoff  :      600.00
  volume of cell :      814.40
      direct lattice vectors                 reciprocal lattice vectors
    -8.130007410 -0.000000000  0.004722342    -0.122970456  0.000000000  0.052787866
    -3.284899531 -0.000000000 -7.652243214    -0.000075887 -0.000000000 -0.130648058
     0.000000000-13.087255945  0.000000000     0.000000000 -0.076410212  0.000000000
  length of vectors
     8.130008781  8.327508099 13.087255945     0.133821866  0.130648080  0.076410212

VASP's OUTCAR for SbF3 gas, relaxed in r2SCAN+D3(BJ)
  FREE ENERGIE OF THE ION-ELECTRON SYSTEM (eV)
  ---------------------------------------------------
  free  energy   TOTEN  =       -44.03374281 eV
  energy  without entropy=      -44.03374281  energy(sigma->0) =      -44.03374281
 Edisp (eV)   -0.01392
  in kB      -0.06995    -0.06261    -0.07894    -0.00234    -0.00404    -0.01175
  external pressure =       -0.07 kB  Pullay stress =        0.00 kB
 VOLUME and BASIS-vectors are now :
 -----------------------------------------------------------------------------
  energy-cutoff  :      600.00
  volume of cell :     2420.66
      direct lattice vectors                 reciprocal lattice vectors
    12.959080000  0.000000000  0.000000000     0.077165972 -0.000000000 -0.000000000
     0.000000000 13.193980000  0.000000000     0.000000000  0.075792142 -0.000000000
     0.000000000  0.000000000 14.157410000     0.000000000 -0.000000000  0.070634389
  length of vectors
    12.959080000 13.193980000 14.157410000     0.077165972  0.075792142  0.070634389

VASP's OUTCAR for SbF3 gas, relaxed in r2SCAN+D4
  FREE ENERGIE OF THE ION-ELECTRON SYSTEM (eV)
  ---------------------------------------------------
  free  energy   TOTEN  =       -44.03567403 eV
  energy  without entropy=      -44.03567403  energy(sigma->0) =      -44.03567403
  Edisp (eV):   -0.01569
  in kB      -0.13290    -0.09629    -0.10076    -0.01172     0.00192    -0.01826
  external pressure =       -0.11 kB  Pullay stress =        0.00 kB
 VOLUME and BASIS-vectors are now :
 -----------------------------------------------------------------------------
  energy-cutoff  :      600.00
  volume of cell :     2420.66
      direct lattice vectors                 reciprocal lattice vectors
    12.959080000  0.000000000  0.000000000     0.077165972 -0.000000000 -0.000000000
     0.000000000 13.193980000  0.000000000     0.000000000  0.075792142 -0.000000000
     0.000000000  0.000000000 14.157410000     0.000000000 -0.000000000  0.070634389
  length of vectors
    12.959080000 13.193980000 14.157410000     0.077165972  0.075792142  0.070634389

VASP's OUTCAR for SbF3 gas, relaxed in r2SCAN+rVV10
  FREE ENERGIE OF THE ION-ELECTRON SYSTEM (eV)
  ---------------------------------------------------
  free  energy   TOTEN  =       -42.51624236 eV
  energy  without entropy=      -42.51624236  energy(sigma->0) =      -42.51624236
  in kB      -0.06352    -0.04785    -0.08440    -0.00582    -0.00410    -0.00324
  external pressure =       -0.07 kB  Pullay stress =        0.00 kB
 VOLUME and BASIS-vectors are now :
 -----------------------------------------------------------------------------
  energy-cutoff  :      600.00
  volume of cell :     2420.66
      direct lattice vectors                 reciprocal lattice vectors
    12.959080000  0.000000000  0.000000000     0.077165972 -0.000000000 -0.000000000
     0.000000000 13.193980000  0.000000000     0.000000000  0.075792142 -0.000000000
     0.000000000  0.000000000 14.157410000     0.000000000 -0.000000000  0.070634389
  length of vectors
    12.959080000 13.193980000 14.157410000     0.077165972  0.075792142  0.070634389

VASP's OUTCAR for S8 gas, relaxed in r2SCAN+D3(BJ)
  FREE ENERGIE OF THE ION-ELECTRON SYSTEM (eV)
  ---------------------------------------------------
  free  energy   TOTEN  =       -63.84154640 eV
  energy  without entropy=      -63.84154640  energy(sigma->0) =      -63.84154640
 Edisp (eV)   -0.18893
  in kB      -0.01851    -0.01968    -0.01920    -0.00172    -0.00007    -0.00109
  external pressure =       -0.02 kB  Pullay stress =        0.00 kB
 VOLUME and BASIS-vectors are now :
 -----------------------------------------------------------------------------
  energy-cutoff  :      600.00
  volume of cell :     3505.40
      direct lattice vectors                 reciprocal lattice vectors
    14.259930000  0.000000000  0.000000000     0.070126571 -0.000000000 -0.000000000
     0.000000000 15.439530000 -0.000000000     0.000000000  0.064768811 -0.000000000
     0.000000000  0.000000000 15.921580000    -0.000000000  0.000000000  0.062807837
  length of vectors
    14.259930000 15.439530000 15.921580000     0.070126571  0.064768811  0.062807837

VASP's OUTCAR for S8 gas, relaxed in r2SCAN+D4
  FREE ENERGIE OF THE ION-ELECTRON SYSTEM (eV)
  ---------------------------------------------------
  free  energy   TOTEN  =       -63.82436663 eV
  energy  without entropy=      -63.82436663  energy(sigma->0) =      -63.82436663
  Edisp (eV):   -0.17174
  in kB      -0.01837    -0.02013    -0.01970    -0.00193     0.00001    -0.00125
  external pressure =       -0.02 kB  Pullay stress =        0.00 kB
 VOLUME and BASIS-vectors are now :
 -----------------------------------------------------------------------------
  energy-cutoff  :      600.00
  volume of cell :     3505.40
      direct lattice vectors                 reciprocal lattice vectors
    14.259930000  0.000000000  0.000000000     0.070126571 -0.000000000 -0.000000000
     0.000000000 15.439530000 -0.000000000     0.000000000  0.064768811 -0.000000000
     0.000000000  0.000000000 15.921580000    -0.000000000  0.000000000  0.062807837
  length of vectors
    14.259930000 15.439530000 15.921580000     0.070126571  0.064768811  0.062807837

VASP's OUTCAR for S8 gas, relaxed in r2SCAN+rVV10
  FREE ENERGIE OF THE ION-ELECTRON SYSTEM (eV)
  ---------------------------------------------------
  free  energy   TOTEN  =       -61.58554130 eV
  energy  without entropy=      -61.58554130  energy(sigma->0) =      -61.58554130
  in kB      -0.01857    -0.02149    -0.01438    -0.00190    -0.00030     0.00097
  external pressure =       -0.02 kB  Pullay stress =        0.00 kB
 VOLUME and BASIS-vectors are now :
 -----------------------------------------------------------------------------
  energy-cutoff  :      600.00
  volume of cell :     3505.40
      direct lattice vectors                 reciprocal lattice vectors
    14.259930000  0.000000000 -0.000000000     0.070126571 -0.000000000 -0.000000000
     0.000000000 15.439530000  0.000000000    -0.000000000  0.064768811 -0.000000000
     0.000000000  0.000000000 15.921580000     0.000000000 -0.000000000  0.062807837
  length of vectors
    14.259930000 15.439530000 15.921580000     0.070126571  0.064768811  0.062807837
